# Self-consistent phonons for S5: KLuBr4

Its self-consistent runs, the preliminary ones and those for corrections included. Energies and band edges depend on the cutoff and k-points, and different programs and functionals share no zero. A gap that is reported also takes in k-points off these meshes
| Program | Functional | Cutoff (eV) | Cell | Å³/atom | k-points | Energy (eV) | Band edges on its mesh (eV) | Pressure (GPa) | Largest force (eV/Å) |
| --- | --- | --- | --- | --- | --- | --- | --- | --- | --- |
| Our DFT code | r2scan+rvv10 | 500 | K2Lu2Br8 | 33.169 | 19 | −54921.67135 | 2.4934 7.1477 | −0.204 | 0.0490 |
| Our DFT code | r2scan+rvv10 | 500 | K2Lu2Br8 | 32.984 | 19 | −54921.67305 | 2.5482 7.2056 | −0.001 | 0.0042 |
| Our DFT code | r2scan+rvv10 | 500 | K2Lu2Br8 | 32.984 | 58 | −54921.67323 | 2.5482 7.1797 | −0.001 | 0.0042 |
| Our DFT code | r2scan+rvv10 | 500 | K2Lu2Br8 | 32.984 | 10 | −54921.67259 | 2.5483 7.1972 | 0.000 | 0.0043 |
| Our DFT code | r2scan+rvv10 | 500 | K6Lu6Br24 | 34.739 | 4 | −164761.15756 | 2.3377 6.3488 | 0.296 | 2.3035 |
| Our DFT code | r2scan+rvv10 | 500 | K6Lu6Br24 | 34.739 | 4 | −164761.67669 | 2.5273 6.1740 | −0.318 | 2.7801 |
| Our DFT code | r2scan+rvv10 | 500 | K6Lu6Br24 | 34.739 | 4 | −164762.06659 | 2.5814 6.2153 | 0.282 | 1.9861 |
| Our DFT code | r2scan+rvv10 | 500 | K6Lu6Br24 | 34.739 | 4 | −164761.90527 | 2.5803 6.7386 | −0.049 | 1.7533 |
| Our DFT code | r2scan+rvv10 | 500 | K6Lu6Br24 | 34.739 | 4 | −164762.57789 | 2.3728 6.5161 | −0.275 | 1.7313 |
| Our DFT code | r2scan+rvv10 | 500 | K6Lu6Br24 | 34.739 | 4 | −164761.73588 | 2.5152 6.6011 | 0.123 | 1.6986 |
| Our DFT code | r2scan+rvv10 | 500 | K6Lu6Br24 | 34.739 | 4 | −164761.48646 | 2.3007 6.6845 | −0.127 | 2.6692 |
| Our DFT code | r2scan+rvv10 | 500 | K6Lu6Br24 | 34.739 | 4 | −164762.10589 | 2.3010 6.4559 | −0.259 | 1.5945 |
| Our DFT code | r2scan+rvv10 | 500 | K6Lu6Br24 | 34.739 | 4 | −164761.44550 | 2.2029 6.6613 | 0.171 | 2.7936 |
| Our DFT code | r2scan+rvv10 | 500 | K6Lu6Br24 | 34.739 | 4 | −164761.72507 | 2.3996 6.5791 | −0.200 | 2.4051 |
| Our DFT code | r2scan+rvv10 | 500 | K6Lu6Br24 | 34.739 | 4 | −164762.37990 | 2.7004 6.4993 | −0.029 | 2.2577 |
| Our DFT code | r2scan+rvv10 | 500 | K6Lu6Br24 | 34.739 | 4 | −164762.26687 | 2.4898 6.5154 | −0.655 | 2.2346 |
| Our DFT code | r2scan+rvv10 | 500 | K6Lu6Br24 | 34.739 | 4 | −164762.65567 | 2.4287 6.6335 | −0.079 | 2.2488 |
| Our DFT code | r2scan+rvv10 | 500 | K6Lu6Br24 | 34.739 | 4 | −164762.51399 | 2.3434 6.5080 | −0.159 | 1.8159 |
